# The study of a defect for F1-1: Li4MgN2O8

Its self-consistent runs, the preliminary ones and those for corrections included. Energies and band edges depend on the cutoff and k-points, and different programs and functionals share no zero. A gap that is reported also takes in k-points off these meshes
| Program | Functional | Cutoff (eV) | Cell | Å³/atom | k-points | Energy (eV) | Band edges on its mesh (eV) | Pressure (GPa) | Largest force (eV/Å) |
| --- | --- | --- | --- | --- | --- | --- | --- | --- | --- |
| Our DFT code | r2scan+rvv10 | 500 | Li16Mg4N8O32 | 9.454 | 10 | −32249.35561 | 4.0802 6.0248 | −0.008 | 0.0653 |
| Our DFT code | r2scan+rvv10 | 500 | Li16Mg4N8O32 | 9.443 | 10 | −32249.36078 | 4.0960 6.0241 | 0.002 | 0.0022 |
| Our DFT code | r2scan+rvv10 | 500 | Li16Mg4N8O32 | 9.443 | 37 | −32249.36066 | 4.0960 6.0235 | 0.002 | 0.0023 |
| Our DFT code | r2scan (the frozen core as stored) | 500 | Li16Mg4N8O32 | 9.443 | 10 | −32263.29668 | 4.1121 6.0311 | 0.786 | 0.0710 |
| Our DFT code | r2scan (the frozen core as stored) | 500 | Li16Mg4N8O32 | 9.443 | 37 | −32263.29656 | 4.1121 6.0305 | 0.786 | 0.0710 |
| Our DFT code | r2scan (the frozen core as stored) | 500 | Li16Mg4N8O32 | 9.443 | 37 | −32263.29656 | 4.1121 6.0305 |  |  |
| Our DFT code | hse06 (the frozen core as stored) | 500 | Li16Mg4N8O32 | 9.443 | 7 | −32192.48512 | 3.3677 6.4990 |  |  |
| Our DFT code | r2scan (the frozen core as stored) | 500 | Li16Mg4N8O32 | 9.443 | 22 | −32263.29657 | 4.1121 6.0302 | 0.786 | 0.0710 |
| VASP | r2scan | 420 | Li16Mg4N8O32 | 9.443 | 22 | −403.89708 |  | −1.225 | 0.6492 |
| VASP | r2scan+rvv10 | 420 | Li16Mg4N8O32 | 9.443 | 22 | −395.98516 |  | −2.065 | 0.7127 |
| Our DFT code | r2scan | 500 | Li16Mg4N8O32 | 9.443 | 10 | −32263.26917 | 4.1136 6.0351 | 0.825 | 0.0598 |
| Our DFT code | r2scan | 500 | Li16Mg4N8O32 | 9.443 | 37 | −32263.26905 | 4.1136 6.0345 | 0.825 | 0.0598 |
| Our DFT code | r2scan | 500 | Li16Mg4N8O32 | 9.443 | 10 | −32263.26917 | 4.1136 6.0351 |  |  |
| Our DFT code | r2scan | 500 | Li16Mg4N8O32 | 9.443 | 16 | −32263.26912 | 4.1136 6.0351 |  |  |
| VASP | r2scan+rvv10 | 420 | Li1 | 21.007 | 104 | −2.31585 |  | 0.018 | 0.0000 |
| VASP | r2scan+rvv10 | 420 | Mg2 | 22.578 | 105 | −8.04282 |  | −0.419 | 0.0000 |
| VASP | r2scan+rvv10 | 420 | N2 | 764.940 | 1 | −17.72354 |  | 0.018 | 2.9433 |
| Our DFT code | r2scan+rvv10 (spin) | 500 | Li2O1 | 7.961 | 20 | −981.73639 | 2.7306 8.6154 | −0.514 | 0.0000 |
| Our DFT code | r2scan+rvv10 | 500 | Li2O1 | 7.923 | 16 | −981.73658 | 2.7640 8.4828 | −0.097 | 0.0000 |
| Our DFT code | r2scan+rvv10 | 500 | Li2O1 | 7.923 | 72 | −981.73661 | 2.7638 8.4828 | −0.097 | 0.0000 |
| Our DFT code | r2scan+rvv10 (spin) | 500 | Mg1O1 | 9.263 | 29 | −2497.66758 | 7.8107 13.4799 | −0.560 | 0.0000 |
| Our DFT code | r2scan+rvv10 | 500 | Mg1O1 | 9.223 | 20 | −2497.66765 | 7.8645 13.5781 | 0.170 | 0.0000 |
| Our DFT code | r2scan+rvv10 | 500 | Mg1O1 | 9.223 | 73 | −2497.66769 | 7.8644 13.5781 | 0.172 | 0.0000 |
| Our DFT code | r2scan+rvv10 (spin) | 500 | Li2N2O6 | 9.478 | 16 | −4583.75931 | 2.3998 6.0792 | −0.920 | 0.0893 |
| Our DFT code | r2scan+rvv10 | 500 | Li2N2O6 | 9.219 | 16 | −4583.77106 | 2.6372 6.3284 | 0.045 | 0.0197 |
| Our DFT code | r2scan+rvv10 | 500 | Li2N2O6 | 9.219 | 55 | −4583.77105 | 2.6523 6.3235 | 0.045 | 0.0197 |
| Our DFT code | r2scan+rvv10 (spin) | 500 | Li4O4 | 7.877 | 20 | −3095.23988 | 4.3562 7.1679 | −0.138 | 0.0328 |
| Our DFT code | r2scan+rvv10 | 500 | Li4O4 | 7.877 | 16 | −3095.23989 | 4.3534 7.1679 | −0.138 | 0.0330 |
| Our DFT code | r2scan+rvv10 | 500 | Li4O4 | 7.877 | 57 | −3095.23990 | 4.3572 7.1679 | −0.138 | 0.0329 |
| Our DFT code | r2scan+rvv10 (spin) | 500 | Li1Mg31O32 | 9.227 | 4 | −78200.54376 |  | −0.076 | 0.0635 |
| Our DFT code | r2scan+rvv10 | 500 | Li1Mg31O32 | 9.225 | 6 | −78200.56106 |  | −0.071 | 0.0253 |
| Our DFT code | r2scan+rvv10 | 500 | Li1Mg31O32 | 9.225 | 19 | −78200.54516 |  | −0.066 | 0.0272 |

Its other runs
| Program | Run | Functional | Cutoff or basis | Atoms | k-mesh | Charge | Energy (eV) | Levels round the gap (eV) |
| --- | --- | --- | --- | --- | --- | --- | --- | --- |
| VASP | supercell | pbesol | 420 eV | 120 | one point |  | −715.08702 | 1.756 1.901 3.430 3.522 |
| VASP | supercell | pbesol | 420 eV | 119 | one point | -1 | −706.83898 | 1.853 1.952 3.343 3.424 |
| VASP | supercell | pbesol | 420 eV | 119 | one point | -1 | −706.83897 | 1.836 1.947 3.344 3.426 |
| VASP | supercell | pbesol | 420 eV | 119 | one point | -1 | −706.85458 | 1.908 2.182 3.303 3.388 |
| VASP | supercell | pbesol | 420 eV | 119 | one point | -1 | −707.72568 | 1.643 1.795 3.350 3.416 |
| VASP | supercell | pbesol | 420 eV | 119 | one point | +1 | −711.03989 | 1.319 1.361 1.511 3.430 |
| VASP | supercell | pbesol | 420 eV | 119 | one point | +1 | −711.03683 | 1.322 1.364 1.514 3.433 |
| VASP | supercell | pbesol | 420 eV | 119 | one point | +1 | −707.17976 | 1.474 1.598 1.625 2.363 |
| VASP | supercell | pbesol | 420 eV | 119 | one point |  | −709.49513 | 1.446 1.570 3.389 3.454; 1.467 1.579 1.748 3.391 |
| VASP | supercell | pbesol | 420 eV | 119 | one point |  | −709.49128 | 1.443 1.563 3.390 3.455; 1.465 1.574 1.741 3.391 |
| VASP | supercell | r2scan+rvv10 | 420 eV | 120 | one point |  | −792.08295 | 1.497 1.639 3.434 3.523 |
| VASP | supercell | r2scan+rvv10 | 420 eV | 119 | one point | -1 | −784.23044 | 1.372 1.520 3.348 3.409 |
| VASP | supercell distorted for a carrier | pbesol | 420 eV | 119 | one point | -1 | −707.23902 | 2.152 2.530 3.264 3.330 |
| VASP | supercell distorted for a carrier | pbesol | 420 eV | 119 | one point | -1 | −707.19329 | 2.261 2.581 3.257 3.318 |
| VASP | supercell distorted for a carrier | pbesol | 420 eV | 119 | one point | -1 | −707.19413 | 2.257 2.576 3.260 3.318 |
| VASP | supercell distorted for a carrier | r2scan+rvv10 | 420 eV | 119 | one point | -1 | −783.62231 | 2.143 2.439 3.237 3.294 |
| VASP | supercell | pbesol | 420 eV | 119 | one point | -1 | −707.72304 | 1.653 1.807 3.350 3.412 |
